# Excerpts of the DFT runs: K7Na7Tl7Ag7Hg8O18

Calculated with VASP (r²SCAN+rVV10).

The nominal charges in K7Na7Tl7Ag7Hg8O18 are K +1, Na +1, Tl +1, Ag +1, Hg +1 and O -2.

VASP, the last line of OSZICAR for every state that had DFT:
polymorph F1, state F1-1, 54 atoms: 1 F= -.11175133E+04 E0= -.11175133E+04  d E =-.918971E-72
    E0 / atoms = -1117.51330 / 54 = -20.69469 eV
polymorph F1, state F1-7, 54 atoms: 1 F= -.11172937E+04 E0= -.11172937E+04  d E =-.699997E-13
    E0 / atoms = -1117.29370 / 54 = -20.69062 eV
polymorph F1-16, state F1-16, 54 atoms: 1 F= -.11172680E+04 E0= -.11172680E+04  d E =-.636639E-17
    E0 / atoms = -1117.26800 / 54 = -20.69015 eV
polymorph F1-12, state F1-12, 54 atoms: 1 F= -.11172445E+04 E0= -.11172445E+04  d E =-.126415E-11
    E0 / atoms = -1117.24450 / 54 = -20.68971 eV
polymorph S17, state S17, 54 atoms: 1 F= -.11171570E+04 E0= -.11171570E+04  d E =-.795950-104
    E0 / atoms = -1117.15700 / 54 = -20.68809 eV
polymorph F1, state F1-38, 54 atoms: 1 F= -.11171037E+04 E0= -.11171037E+04  d E =-.738621-102
    E0 / atoms = -1117.10370 / 54 = -20.68711 eV
polymorph F1-20, state F1-20, 54 atoms: 1 F= -.11170056E+04 E0= -.11170056E+04  d E =-.204695E-93
    E0 / atoms = -1117.00560 / 54 = -20.68529 eV
polymorph S19, state S19, 54 atoms: 1 F= -.11169762E+04 E0= -.11169762E+04  d E =-.121788E-82
    E0 / atoms = -1116.97620 / 54 = -20.68474 eV
polymorph S15, state S15, 54 atoms: 1 F= -.11168745E+04 E0= -.11168745E+04  d E =-.605229E-64
    E0 / atoms = -1116.87450 / 54 = -20.68286 eV
polymorph S67, state S67, 54 atoms: 1 F= -.11166953E+04 E0= -.11166953E+04  d E =-.476449E-54
    E0 / atoms = -1116.69530 / 54 = -20.67954 eV
polymorph S67, state S89, 54 atoms: 1 F= -.11166504E+04 E0= -.11166504E+04  d E =-.364267E-69
    E0 / atoms = -1116.65040 / 54 = -20.67871 eV
polymorph S10, state S10, 54 atoms: 1 F= -.11165979E+04 E0= -.11165979E+04  d E =-.602727-103
    E0 / atoms = -1116.59790 / 54 = -20.67774 eV
polymorph F1, state F1-334, 54 atoms: 1 F= -.11165971E+04 E0= -.11165971E+04  d E =-.528880E-72
    E0 / atoms = -1116.59710 / 54 = -20.67772 eV
polymorph S91, state S91, 54 atoms: 1 F= -.11165379E+04 E0= -.11165379E+04  d E =-.126548-101
    E0 / atoms = -1116.53790 / 54 = -20.67663 eV
polymorph S114, state S114, 54 atoms: 1 F= -.11165181E+04 E0= -.11165181E+04  d E =-.110538E-87
    E0 / atoms = -1116.51810 / 54 = -20.67626 eV
polymorph F1, state F1-SQS, 54 atoms: 1 F= -.11137333E+04 E0= -.11137333E+04  d E =-.364012E-30
    E0 / atoms = -1113.73330 / 54 = -20.62469 eV
The same for the competing phases that are in no reaction up to 1200 K:
Tl2O, 6 atoms: 1 F= -.22604533E+03 E0= -.22604533E+03  d E =-.907528E-31
    E0 / atoms = -226.04533 / 6 = -37.67422 eV
Na5TlO4 (Pmmn), 20 atoms: 1 F= -.21136942E+03 E0= -.21136942E+03  d E =-.922054-113
    E0 / atoms = -211.36942 / 20 = -10.56847 eV

VASP's OSZICAR for state F1-1:
       N       E                     dE             d eps       ncg     rms          rms(c)
DAV:   1    -0.111768891770E+04   -0.11177E+04   -0.11402E+01  9936   0.169E+01    0.445E+00
DAV:   2    -0.111752517712E+04    0.16374E+00   -0.12032E+00 12552   0.680E+00    0.213E+00
DAV:   3    -0.111751770195E+04    0.74752E-02   -0.18805E-01 12592   0.221E+00    0.124E+00
DAV:   4    -0.111751455627E+04    0.31457E-02   -0.30709E-02 11704   0.922E-01    0.457E-01
DAV:   5    -0.111751348452E+04    0.10718E-02   -0.52713E-03 12080   0.386E-01    0.203E-01
DAV:   6    -0.111751346215E+04    0.22364E-04   -0.11451E-03 11360   0.173E-01    0.143E-01
DAV:   7    -0.111751334105E+04    0.12110E-03   -0.28170E-04 10776   0.674E-02    0.510E-02
DAV:   8    -0.111751330945E+04    0.31598E-04   -0.37451E-05  5864   0.492E-02    0.137E-02
DAV:   9    -0.111751330318E+04    0.62781E-05   -0.15943E-05  4744   0.254E-02
   1 F= -.11175133E+04 E0= -.11175133E+04  d E =-.918971E-72

VASP's OUTCAR for state F1-1, positions and forces, with the atoms in the order O O O O O O O O O O O O O O O O O O Na Na Na Na Na Na Na K K K K K K K Ag Ag Ag Ag Ag Ag Ag Hg Hg Hg Hg Hg Hg Hg Hg Tl Tl Tl Tl Tl Tl Tl:
 POSITION                                       TOTAL-FORCE (eV/Angst)
 -----------------------------------------------------------------------------------
      3.81706      9.34733      1.08912        -0.003633      0.006277      0.000113
      2.70437      5.70929      8.33796         0.001513      0.009188      0.002166
      8.19692     11.30031     10.62444        -0.013599      0.002248     -0.001799
      5.88861      5.54293      6.40779        -0.001148      0.002289      0.008467
      8.31003      2.86384      0.39199         0.006931     -0.004447     -0.001046
      5.77036      3.46523      9.25441        -0.000055      0.003999      0.000387
      2.57680      9.17206     10.54313        -0.002471     -0.000056      0.001890
      1.65928      3.34456      5.78318         0.010508      0.004477      0.006975
      4.96683      3.63458      4.06302         0.006867     -0.000757     -0.002543
      9.63455      8.10865      2.74121        -0.003137      0.003729     -0.003435
      8.72185     11.88901      3.83622        -0.005345     -0.000160      0.000848
     10.87846     11.60864      8.72866        -0.012335     -0.002485      0.019187
      2.34669      3.61178      2.07650        -0.004529      0.006733     -0.006061
      4.60457      9.07081      7.29658         0.006475     -0.015161      0.010663
      4.73525      1.55494      1.90042         0.004925      0.000802     -0.002659
      3.49190      6.56766      4.35369        -0.005344     -0.003440     -0.001017
      8.89675     10.31296      0.43801         0.002440     -0.002468      0.006342
      8.57797      4.11360      7.88678        -0.012325      0.004474     -0.005312
      6.99184      1.55401      1.59767         0.001278      0.000182     -0.004433
      9.84826      4.73821      9.67562        -0.007022      0.001679     -0.011130
      2.79385      4.41160      4.16463         0.004597     -0.000314     -0.001284
      9.23116     13.20303      9.26001         0.008824     -0.001171     -0.004314
      8.87062      7.71964      0.32506        -0.001449     -0.003416      0.020632
      3.75758     10.25485      8.96865        -0.004893     -0.007417      0.008298
      4.04745      6.91406      6.69323        -0.004168      0.007349      0.000962
      4.12590      8.90215      3.59485         0.000067      0.002641      0.000967
      2.76464      6.59542      1.68895         0.000263     -0.003614      0.001918
      4.21489      3.65899      7.00239        -0.001814     -0.001001      0.004329
      2.74230      1.46718      0.10709        -0.000589      0.000550     -0.004542
      7.44563      3.49417      5.32749         0.003115     -0.001363      0.000096
      6.38756      9.88742      1.23735         0.001079      0.001118      0.000788
      1.22444      1.77398      3.63221         0.001299     -0.001667      0.003177
      8.01356      6.55121      3.16182         0.003969     -0.002079     -0.003409
      6.06836      5.97905      1.12861         0.004871     -0.005544      0.007016
      6.37541      8.25553      8.25515         0.001284      0.001504      0.004844
      5.40079     10.57003      6.05272        -0.004133      0.001676     -0.001214
      9.12986      7.92804      7.33229        -0.002187     -0.009110      0.001288
      8.10147      7.28718     10.10234         0.000105      0.005573     -0.001490
     10.28197      7.29139      4.84348         0.002507      0.007520      0.003767
      1.93501      9.85889      0.77239         0.000982     -0.000337     -0.006444
      2.54567     12.81321      7.24727         0.001589     -0.003445     -0.018592
      8.80754      9.85122      9.09725         0.010388      0.001743      0.003829
      8.17474     11.33445      6.65984         0.002012     -0.001285     -0.002775
      9.11782      9.96356      3.42081        -0.001367     -0.002977     -0.009292
      2.26600      9.77379      6.25028        -0.004411      0.009378     -0.015573
      7.20530      8.33668      5.33577        -0.001451      0.007056     -0.012379
      2.53964      7.48846      9.36479         0.004390     -0.005972      0.001299
      4.55844      3.75066      1.69034         0.001444     -0.002820      0.000218
      9.86739      5.34900      6.67096         0.008257     -0.006334      0.003370
      5.58775      5.85890      4.20759         0.001507      0.007267      0.002097
      9.10020      4.46705      1.69957        -0.002096     -0.003612     -0.006963
      6.15841     12.18708      9.54019         0.000540      0.002539      0.003276
      4.82984      1.40997      4.07536        -0.003999     -0.000135      0.005282
      6.75302      5.37490      8.47671        -0.000526     -0.009405     -0.006782
 -----------------------------------------------------------------------------------
    total drift:                                0.006341      0.009224     -0.020043
